# Thermal expansion and heat capacity: Fr5Hg, polymorph S147

Fr5Hg is treated as an alloy, with no charges.

The potential here is PET-MAD (pet-mad-s v1.6.0), an open one that learned r²SCAN and covers these elements. It has no spin–orbit coupling, and no bar covers that. Fr is given a mass of 223.02, and the heat and damage of radioactive decay are left out.

## Polymorph S147

The structure (P1, 24 atoms) was taken from DFT and relaxed again in PET-MAD, since phonons need a structure at rest in the forces that are used. Its volume went from 93.268 to 105.789 Å³ per atom, a change of 13.4%, and the furthest that an atom moved within the cell was 0.682 Å. The conventional cell is then a = 5.422, b = 9.582 and c = 48.919 Å, with α = 89.6°, β = 87.9° and γ = 91.3°.

The force constants come from moving each of the 12 atoms of the primitive cell by ±0.02 Å along three axes, in a supercell of 144 atoms whose shortest repeat is 18.7 Å. On a mesh of 24×24×2 wave vectors, which avoids Γ, the frequencies reach 2.42 THz and average 0.97 THz. The lowest is 0.04 THz, so none is imaginary.

The harmonic modes give the following.

| T (K) | Heat capacity at a fixed cell (J/(K mol of atoms)) | Vibrational entropy (J/(K mol of atoms)) |
| --- | --- | --- |
| 50 | 22.79 | 31.63 |
| 100 | 24.33 | 48.07 |
| 150 | 24.64 | 58.01 |
| 200 | 24.76 | 65.11 |
| 250 | 24.81 | 70.64 |
| 300 | 24.84 | 75.17 |
| 350 | 24.86 | 79.00 |
| 400 | 24.87 | 82.32 |
| 450 | 24.87 | 85.25 |
| 500 | 24.88 | 87.87 |
| 600 | 24.89 | 92.41 |
| 700 | 24.89 | 96.24 |
| 800 | 24.89 | 99.57 |
| 900 | 24.90 | 102.50 |
| 1000 | 24.90 | 105.12 |

As a test, six supercells were drawn from the harmonic phonons' own distribution of displacements, with zero-point motion. This is the rms force that the harmonic constants miss in them, as a share of the whole, at the first of 100, 300 and 600 K where it passes 40%. A large share need not shift an element's mean frequency much.

| T (K) | All atoms of S147 | Hg | Fr |
| --- | --- | --- | --- |
| 100 | 61% | 50% | 67% |

Polymorph S147's thermal expansion couldn't be calculated. To first order, warming to 300 K would strain it by 3.0% in the mean and 11.1% along one direction, and that theory is used only up to 1.7% and 3%. On the 24×24×2 mesh that gives the expansion, which can miss softer modes between its points, its lowest interpolated branch reaches 0.04 THz, and so soft a branch can make the strains from warming far too large. For these phonons DFT's structure of S147 was relaxed afresh in PET-MAD, which changed it by 13.4% in volume and up to 0.68 Å in an atom's place. The phonons are those of the result, which can differ from the search's structure too. In S147 61% of the rms force at 100 K isn't harmonic, so its values at that temperature and above are rough. Values above room temperature assume that the phase survives. The electrons' heat capacity is left out.
